# A swap for F1-1: Ba3Sr2PbSe6O18

Its self-consistent runs, the preliminary ones and those for corrections included. Energies and band edges depend on the cutoff and k-points, and different programs and functionals share no zero. A gap that is reported also takes in k-points off these meshes
| Program | Functional | Cutoff (eV) | Cell | Å³/atom | k-points | Energy (eV) | Band edges on its mesh (eV) | Pressure (GPa) | Largest force (eV/Å) |
| --- | --- | --- | --- | --- | --- | --- | --- | --- | --- |
| Our DFT code | r2scan+rvv10 | 500 | Ba6Sr4Pb2Se12O36 | 16.170 | 7 | −160025.18379 | 6.5821 10.7191 | −0.386 | 0.1534 |
| Our DFT code | r2scan+rvv10 | 500 | Ba6Sr4Pb2Se12O36 | 16.125 | 7 | −160025.19059 | 6.6210 10.7698 | 0.000 | 0.0001 |
| Our DFT code | r2scan+rvv10 | 500 | Ba6Sr4Pb2Se12O36 | 16.125 | 26 | −160025.19065 | 6.6228 10.7803 | −0.000 | 0.0002 |
| Our DFT code | r2scan+rvv10 | 500 | Ba12Sr8Pb4Se24O72 | 16.125 | 3 | −320050.36707 | 6.6103 10.8222 | −0.001 | 0.0123 |
| Our DFT code | r2scan+rvv10 (spin) | 500 | Ba12Sr8Pb4Se24O72 | 16.125 | 3 | −320050.36707 | 6.6103 10.8222 | −0.001 | 0.0123 |
| Our DFT code | r2scan+rvv10 | 500 | Ba12Sr8Pb4Se24O72 | 16.125 | 3 | −320050.36963 | 6.6283 10.8068 | 0.001 | 0.0143 |
| Our DFT code | r2scan+rvv10 (spin) | 500 | Ba12Sr8Pb4Se24O72 | 16.125 | 3 | −320050.36963 | 6.6283 10.8068 | 0.001 | 0.0143 |
| Our DFT code | r2scan+rvv10 | 500 | Ba12Sr8Pb4Se24O72 | 16.125 | 3 | −320050.35812 | 6.6106 10.8212 | −0.003 | 0.0130 |
| Our DFT code | r2scan+rvv10 (spin) | 500 | Ba12Sr8Pb4Se24O72 | 16.125 | 3 | −320050.35812 | 6.6106 10.8212 | −0.003 | 0.0130 |
| Our DFT code | r2scan+rvv10 | 500 | Ba6Sr4Pb2Se12O36 | 16.125 | 13 | −160025.19057 | 6.6200 10.7537 | −0.000 | 0.0001 |
| Our DFT code | r2scan+rvv10 | 500 | Ba6Sr4Pb2Se12O36 | 16.125 | 7 | −160025.19059 | 6.6210 10.7698 |  |  |
| Our DFT code | r2scan+rvv10 | 500 | Ba6Sr4Pb2Se12O36 | 16.125 | 6 | −160025.19063 | 6.6190 10.8129 | −0.000 | 0.0002 |
| Our DFT code | r2scan+rvv10 | 500 | Ba12Sr8Pb4Se24O72 | 16.125 | 7 | −320050.36948 | 6.6289 10.7494 | 0.001 | 0.0144 |
| Our DFT code | r2scan+rvv10 | 500 | Ba12Sr8Pb4Se24O72 | 16.125 | 7 | −320050.36695 | 6.6100 10.7514 | −0.001 | 0.0123 |
| Our DFT code | r2scan+rvv10 | 500 | Ba12Sr8Pb4Se24O72 | 16.125 | 7 | −320050.35800 | 6.6151 10.7498 | −0.002 | 0.0130 |
| Our DFT code | r2scan+rvv10 | 500 | Ba12Sr8Pb4Se24O72 | 16.125 | 3 | −320050.38120 | 6.6191 10.8128 | −0.001 | 0.0073 |
